# Local structure and the atoms' vibrations: KRb4Mg9Au4H27, polymorph S8

The nominal charges in KRb4Mg9Au4H27 are K +1, Rb +1, Mg +2, Au +1 and H -1.

Local structure and the atoms' vibrations of polymorph S8: near contacts, from the learned potential's harmonic phonons
| Pair | Contacts in the primitive cell | Mean length (Å) | Static variance (Å²) | Thermal σ² at 20 K (Å²) | At 300 K | Range of lengths (Å) | Range of σ² at 300 K |
| --- | --- | --- | --- | --- | --- | --- | --- |
| Mg–H | 54 | 1.971 | 0.0060 | 0.0180 | 0.0207 | 1.797 to 2.181 | 0.0131 to 0.0438 |
| K–H | 4 | 2.633 | 0.0153 | 0.0258 | 0.0376 | 2.474 to 2.787 | 0.0246 to 0.0539 |
| Rb–H | 28 | 2.889 | 0.0080 | 0.0260 | 0.0447 | 2.650 to 3.116 | 0.0252 to 0.0665 |
| H–Au | 8 | 1.637 | 0.0001 | 0.0087 | 0.0088 | 1.624 to 1.652 | 0.0085 to 0.0091 |

The atoms' vibrations in S8, where β is the reduced partition function ratio for a nominal isotope one unit heavier than the element's mean mass
| Element | Kinetic energy at 300 K (meV) | Mean force constant (N/m) | 1000 ln β per mass unit at 300 K | At 600 K |
| --- | --- | --- | --- | --- |
| H | 97.00 | 71 | 1121.58 | 364.87 |
| Mg | 44.20 | 119 | 8.29 | 2.26 |
| K | 39.89 | 36 | 1.08 | 0.28 |
| Rb | 39.25 | 33 | 0.21 | 0.05 |
| Au | 39.57 | 183 | 0.15 | 0.05 |

Limits and warnings
The motion is harmonic, so the peaks are symmetric. These values have no error bar of their own.
In S8 48% of the rms force at 600 K isn't harmonic, so its values at that temperature and above are rough.
For Mg in S8 46% of the rms force isn't harmonic at 100 K, so that element's motion is rough from there.
No separate long-range electric term is added to the phonons, so the splitting of longitudinal from transverse optical modes is missing at Γ and rough near it.
The Rb–H shell has no clear end, as the next distance after 3.116 Å is 3.366 Å.
No G(r) is given for neutrons, since the mean scattering length that divides it is near zero or isn't tabulated.
Hydrogen's ln β is rough, since it is first order in a mass that doubles.

Wall time and hardware
The phonons, the pair distributions and the neutron spectra together, in the learned potential, for S8 (45 atoms in the cell): 86 s on one H100 and 20 CPU cores, both shared with up to five other calculations.
